# A comparison of methods: Sr3Y13Al4

Sr3Y13Al4 is treated as an alloy, with no charges.

VASP's OUTCAR for polymorph F2, relaxed in r2SCAN+D3(BJ)
  FREE ENERGIE OF THE ION-ELECTRON SYSTEM (eV)
  ---------------------------------------------------
  free  energy   TOTEN  =      -355.90366734 eV
  energy  without entropy=     -355.79009655  energy(sigma->0) =     -355.84688194
 Edisp (eV)   -2.98365
  in kB       1.30191    -1.86929     1.43072    -0.00000    -0.00000     0.14951
  external pressure =        0.29 kB  Pullay stress =        0.00 kB
 VOLUME and BASIS-vectors are now :
 -----------------------------------------------------------------------------
  energy-cutoff  :      600.00
  volume of cell :      628.95
      direct lattice vectors                 reciprocal lattice vectors
     0.000000000 -3.749027196 -0.000000000    -0.079097323 -0.266735862 -0.006100180
    -6.321221749  1.874513598 -0.001357974    -0.158194645  0.000000000 -0.012200361
     2.046788905 -0.000000000-26.539465154     0.000008095  0.000000000 -0.037679110
  length of vectors
     3.749027196  6.593303230 26.618274841     0.278283342  0.158664409  0.037679111

VASP's OUTCAR for polymorph F2, relaxed in r2SCAN+D4
  FREE ENERGIE OF THE ION-ELECTRON SYSTEM (eV)
  ---------------------------------------------------
  free  energy   TOTEN  =      -354.36220055 eV
  energy  without entropy=     -354.24825842  energy(sigma->0) =     -354.30522949
  Edisp (eV):   -1.41045
  in kB      -1.39845    -4.73254    -1.20276     0.00000    -0.00000     0.13730
  external pressure =       -2.44 kB  Pullay stress =        0.00 kB
 VOLUME and BASIS-vectors are now :
 -----------------------------------------------------------------------------
  energy-cutoff  :      600.00
  volume of cell :      641.26
      direct lattice vectors                 reciprocal lattice vectors
     0.000000000 -3.769891583 -0.000000000    -0.078638447 -0.265259618 -0.006051891
    -6.358110164  1.884945791 -0.001337216    -0.157276893  0.000000000 -0.012103783
     2.058853633 -0.000000000-26.752801880     0.000007861  0.000000000 -0.037378657
  length of vectors
     3.769891583  6.631635340 26.831907997     0.276736870  0.157741950  0.037378658

VASP's OUTCAR for polymorph F2, relaxed in r2SCAN+rVV10
  FREE ENERGIE OF THE ION-ELECTRON SYSTEM (eV)
  ---------------------------------------------------
  free  energy   TOTEN  =      -348.90812824 eV
  energy  without entropy=     -348.79459689  energy(sigma->0) =     -348.85136257
  in kB       1.32532    -2.12413     1.75848    -0.00000    -0.00000     0.15814
  external pressure =        0.32 kB  Pullay stress =        0.00 kB
 VOLUME and BASIS-vectors are now :
 -----------------------------------------------------------------------------
  energy-cutoff  :      600.00
  volume of cell :      634.58
      direct lattice vectors                 reciprocal lattice vectors
    -0.000000000 -3.760805044  0.000000000    -0.078884853 -0.265900516 -0.005777552
    -6.340253017  1.880402522  0.025949429    -0.157769705  0.000000000 -0.011555105
     1.949748825  0.000000000-26.621247485    -0.000153788  0.000000000 -0.037575243
  length of vectors
     3.760805044  6.613274176 26.692552110     0.277415364  0.158192289  0.037575558

VASP's OUTCAR for polymorph F1, relaxed in r2SCAN+D3(BJ)
  FREE ENERGIE OF THE ION-ELECTRON SYSTEM (eV)
  ---------------------------------------------------
  free  energy   TOTEN  =      -355.98896014 eV
  energy  without entropy=     -355.88095451  energy(sigma->0) =     -355.93495732
 Edisp (eV)   -2.99514
  in kB       1.70557    -3.34506     2.38056     0.00000     0.00000    -0.02224
  external pressure =        0.25 kB  Pullay stress =        0.00 kB
 VOLUME and BASIS-vectors are now :
 -----------------------------------------------------------------------------
  energy-cutoff  :      600.00
  volume of cell :      629.26
      direct lattice vectors                 reciprocal lattice vectors
     0.000000000 -3.812193221 -0.000000000    -0.080094117 -0.262316190 -0.008447869
    -6.242725221  1.906096610  0.000658424    -0.160188233  0.000000000 -0.016895738
     2.788910236 -0.000000000-26.441615191    -0.000003989  0.000000000 -0.037819593
  length of vectors
     3.812193221  6.527237004 26.588287538     0.274401562  0.161076802  0.037819593

VASP's OUTCAR for polymorph F1, relaxed in r2SCAN+D4
  FREE ENERGIE OF THE ION-ELECTRON SYSTEM (eV)
  ---------------------------------------------------
  free  energy   TOTEN  =      -354.47025189 eV
  energy  without entropy=     -354.36187338  energy(sigma->0) =     -354.41606264
  Edisp (eV):   -1.45216
  in kB       1.57982    -3.52842     2.37114     0.00000     0.00000    -0.00629
  external pressure =        0.14 kB  Pullay stress =        0.00 kB
 VOLUME and BASIS-vectors are now :
 -----------------------------------------------------------------------------
  energy-cutoff  :      600.00
  volume of cell :      636.61
      direct lattice vectors                 reciprocal lattice vectors
    -0.000000000 -3.825633606 -0.000000000    -0.079826728 -0.261394609 -0.008413585
    -6.263682195  1.912816803  0.001099982    -0.159653456  0.000000000 -0.016827170
     2.800132075 -0.000000000-26.567198310    -0.000006610  0.000000000 -0.037641098
  length of vectors
     3.825633606  6.549243008 26.714355049     0.273441468  0.160537783  0.037641098

VASP's OUTCAR for polymorph F1, relaxed in r2SCAN+rVV10
  FREE ENERGIE OF THE ION-ELECTRON SYSTEM (eV)
  ---------------------------------------------------
  free  energy   TOTEN  =      -348.98748648 eV
  energy  without entropy=     -348.87907374  energy(sigma->0) =     -348.93328011
  in kB       1.29139    -3.76065     2.38810     0.00000     0.00000     0.05763
  external pressure =       -0.03 kB  Pullay stress =        0.00 kB
 VOLUME and BASIS-vectors are now :
 -----------------------------------------------------------------------------
  energy-cutoff  :      600.00
  volume of cell :      634.96
      direct lattice vectors                 reciprocal lattice vectors
     0.000000000 -3.823782277  0.000000000    -0.079835353 -0.261521166 -0.008294595
    -6.263892075  1.911891139  0.009648757    -0.159670705 -0.000000000 -0.016589191
     2.754734139  0.000000000-26.514274001    -0.000058105 -0.000000000 -0.037721571
  length of vectors
     3.823782277  6.549180464 26.656993191     0.273561335  0.160530170  0.037721616

VASP's OUTCAR for polymorph S14, relaxed in r2SCAN+D3(BJ)
  FREE ENERGIE OF THE ION-ELECTRON SYSTEM (eV)
  ---------------------------------------------------
  free  energy   TOTEN  =      -355.71706029 eV
  energy  without entropy=     -355.60136789  energy(sigma->0) =     -355.65921409
 Edisp (eV)   -2.94636
  in kB      -1.24091     0.30437     0.47182     0.18758    -0.49139     0.12733
  external pressure =       -0.15 kB  Pullay stress =        0.00 kB
 VOLUME and BASIS-vectors are now :
 -----------------------------------------------------------------------------
  energy-cutoff  :      600.00
  volume of cell :      638.93
      direct lattice vectors                 reciprocal lattice vectors
     3.765657148 -0.000005800  0.000197074     0.265558604 -0.079112064 -0.015795535
     1.879031288  6.306895780  0.002619811     0.000000523  0.158558667 -0.005333426
     1.869814583  0.904941377 26.903397946    -0.000001945 -0.000014861  0.037170661
  length of vectors
     3.765657153  6.580858594 26.983475434     0.277542050  0.158648342  0.037170664

VASP's OUTCAR for polymorph S14, relaxed in r2SCAN+D4
  FREE ENERGIE OF THE ION-ELECTRON SYSTEM (eV)
  ---------------------------------------------------
  free  energy   TOTEN  =      -354.22148942 eV
  energy  without entropy=     -354.10496077  energy(sigma->0) =     -354.16322510
  Edisp (eV):   -1.42260
  in kB      -3.94763    -2.04543    -1.97830     0.18395    -0.44491     0.14954
  external pressure =       -2.66 kB  Pullay stress =        0.00 kB
 VOLUME and BASIS-vectors are now :
 -----------------------------------------------------------------------------
  energy-cutoff  :      600.00
  volume of cell :      651.11
      direct lattice vectors                 reciprocal lattice vectors
     3.790434407 -0.000006934 -0.000134828     0.263821302 -0.078654033 -0.015691455
     1.890836987  6.341615312  0.003151792     0.000000093  0.157691229 -0.005486235
     1.892078308  0.942408854 27.087755245     0.000001313 -0.000018740  0.036917610
  length of vectors
     3.790434409  6.617504002 27.170104508     0.275743283  0.157786636  0.036917614

VASP's OUTCAR for polymorph S14, relaxed in r2SCAN+rVV10
  FREE ENERGIE OF THE ION-ELECTRON SYSTEM (eV)
  ---------------------------------------------------
  free  energy   TOTEN  =      -348.73229554 eV
  energy  without entropy=     -348.61541329  energy(sigma->0) =     -348.67385441
  in kB      -1.15156     0.46690     0.56651     0.19136    -0.31795     0.14159
  external pressure =       -0.04 kB  Pullay stress =        0.00 kB
 VOLUME and BASIS-vectors are now :
 -----------------------------------------------------------------------------
  energy-cutoff  :      600.00
  volume of cell :      644.43
      direct lattice vectors                 reciprocal lattice vectors
     3.776727390 -0.001069985 -0.000620767     0.264754504 -0.078891978 -0.016111964
     1.886360709  6.325678993  0.023409081     0.000044022  0.158089928 -0.004663893
     1.878562499  0.795274700 26.974805493     0.000006055 -0.000139008  0.037075306
  length of vectors
     3.776727592  6.600993821 27.051831551     0.276728182  0.158158715  0.037075567

VASP's OUTCAR for polymorph S6, relaxed in r2SCAN+D3(BJ)
  FREE ENERGIE OF THE ION-ELECTRON SYSTEM (eV)
  ---------------------------------------------------
  free  energy   TOTEN  =      -711.59950868 eV
  energy  without entropy=     -711.37466150  energy(sigma->0) =     -711.48708509
 Edisp (eV)   -5.91422
  in kB      -1.13358     0.47522     0.79131    -0.06049    -0.04742     0.02750
  external pressure =        0.04 kB  Pullay stress =        0.00 kB
 VOLUME and BASIS-vectors are now :
 -----------------------------------------------------------------------------
  energy-cutoff  :      600.00
  volume of cell :     1279.10
      direct lattice vectors                 reciprocal lattice vectors
     3.763078216  0.000071972  0.000087076     0.265739482  0.000115333  0.017650811
    -0.005243357 12.500623102 -0.002740568    -0.000001884  0.079999364  0.015289956
    -1.803896594 -5.197195343 27.192289854    -0.000000851  0.000008062  0.036776615
  length of vectors
     3.763078218 12.500624502 27.743206553     0.266325058  0.081447412  0.036776616

VASP's OUTCAR for polymorph S6, relaxed in r2SCAN+D4
  FREE ENERGIE OF THE ION-ELECTRON SYSTEM (eV)
  ---------------------------------------------------
  free  energy   TOTEN  =      -708.69136063 eV
  energy  without entropy=     -708.46693444  energy(sigma->0) =     -708.57914754
  Edisp (eV):   -2.95201
  in kB      -4.72280    -2.41912    -2.19129    -0.06602    -0.01673     0.03474
  external pressure =       -3.11 kB  Pullay stress =        0.00 kB
 VOLUME and BASIS-vectors are now :
 -----------------------------------------------------------------------------
  energy-cutoff  :      600.00
  volume of cell :     1307.82
      direct lattice vectors                 reciprocal lattice vectors
     3.794898651  0.000140936 -0.000333814     0.263513192  0.000075635  0.017575743
    -0.003542970 12.564991916 -0.000952311    -0.000001622  0.079587352  0.015164025
    -1.827881279 -5.225964310 27.427921862     0.000003207  0.000002764  0.036459937
  length of vectors
     3.794898668 12.564992452 27.981114177     0.264098684  0.081019098  0.036459937

VASP's OUTCAR for polymorph S6, relaxed in r2SCAN+rVV10
  FREE ENERGIE OF THE ION-ELECTRON SYSTEM (eV)
  ---------------------------------------------------
  free  energy   TOTEN  =      -697.61915034 eV
  energy  without entropy=     -697.39235861  energy(sigma->0) =     -697.50575448
  in kB      -1.09934     0.69930     0.74968    -0.05574    -0.12670     0.02781
  external pressure =        0.12 kB  Pullay stress =        0.00 kB
 VOLUME and BASIS-vectors are now :
 -----------------------------------------------------------------------------
  energy-cutoff  :      600.00
  volume of cell :     1290.48
      direct lattice vectors                 reciprocal lattice vectors
     3.773113039 -0.000000000 -0.000000000     0.265033141  0.000116266  0.017590124
    -0.005497047 12.530744092  0.000000000     0.000000000  0.079803721  0.015214597
    -1.809239443 -5.203700223 27.294488241     0.000000000 -0.000000000  0.036637434
  length of vectors
     3.773113039 12.530745297 27.844944455     0.265616249  0.081241109  0.036637434

VASP's OUTCAR for polymorph F3, relaxed in r2SCAN+D3(BJ)
  FREE ENERGIE OF THE ION-ELECTRON SYSTEM (eV)
  ---------------------------------------------------
  free  energy   TOTEN  =      -355.88442808 eV
  energy  without entropy=     -355.76834048  energy(sigma->0) =     -355.82638428
 Edisp (eV)   -2.98355
  in kB       1.52998    -1.64673     2.03025    -0.00000     0.00000    -0.04943
  external pressure =        0.64 kB  Pullay stress =        0.00 kB
 VOLUME and BASIS-vectors are now :
 -----------------------------------------------------------------------------
  energy-cutoff  :      600.00
  volume of cell :      629.07
      direct lattice vectors                 reciprocal lattice vectors
     0.000000000 -3.763542186  0.000000000    -0.079270799 -0.265707132 -0.007047068
    -6.307480546  1.881771093 -0.000138257    -0.158541599  0.000000000 -0.014094137
     2.355830382 -0.000000000-26.500177069     0.000000827  0.000000000 -0.037735523
  length of vectors
     3.763542186  6.582201251 26.604686081     0.277369430  0.159166841  0.037735523

VASP's OUTCAR for polymorph F3, relaxed in r2SCAN+D4
  FREE ENERGIE OF THE ION-ELECTRON SYSTEM (eV)
  ---------------------------------------------------
  free  energy   TOTEN  =      -354.34330170 eV
  energy  without entropy=     -354.22640666  energy(sigma->0) =     -354.28485418
  Edisp (eV):   -1.41033
  in kB      -1.60869    -4.78844    -1.03692     0.00000    -0.00000    -0.03319
  external pressure =       -2.48 kB  Pullay stress =        0.00 kB
 VOLUME and BASIS-vectors are now :
 -----------------------------------------------------------------------------
  energy-cutoff  :      600.00
  volume of cell :      641.13
      direct lattice vectors                 reciprocal lattice vectors
    -0.000000000 -3.782255428 -0.000000000    -0.078789376 -0.264392508 -0.007074765
    -6.345526509  1.891127714 -0.005643094    -0.157578753  0.000000000 -0.014149531
     2.398500521 -0.000000000-26.711325298     0.000033290  0.000000000 -0.037434315
  length of vectors
     3.782255428  6.621336916 26.818793857     0.275973217  0.158212745  0.037434329

VASP's OUTCAR for polymorph F3, relaxed in r2SCAN+rVV10
  FREE ENERGIE OF THE ION-ELECTRON SYSTEM (eV)
  ---------------------------------------------------
  free  energy   TOTEN  =      -348.88934221 eV
  energy  without entropy=     -348.77275204  energy(sigma->0) =     -348.83104712
  in kB       2.47771    -0.63684     2.88796    -0.00000    -0.00000    -0.08149
  external pressure =        1.58 kB  Pullay stress =        0.00 kB
 VOLUME and BASIS-vectors are now :
 -----------------------------------------------------------------------------
  energy-cutoff  :      600.00
  volume of cell :      634.50
      direct lattice vectors                 reciprocal lattice vectors
    -0.000000000 -3.772491793  0.000000000    -0.079103386 -0.265076786 -0.006392081
    -6.324931272  1.886245896  0.050606565    -0.158206772 -0.000000000 -0.012784162
     2.150178931  0.000000000-26.608929270    -0.000300888 -0.000000000 -0.037605683
  length of vectors
     3.772491793  6.600396973 26.695662313     0.276701838  0.158722455  0.037606887

VASP's OUTCAR for polymorph S11, relaxed in r2SCAN+D3(BJ)
  FREE ENERGIE OF THE ION-ELECTRON SYSTEM (eV)
  ---------------------------------------------------
  free  energy   TOTEN  =      -711.34057724 eV
  energy  without entropy=     -711.07217400  energy(sigma->0) =     -711.20637562
 Edisp (eV)   -5.91966
  in kB       0.28350     0.33029     0.34296    -0.01324     0.00953     0.01097
  external pressure =        0.32 kB  Pullay stress =        0.00 kB
 VOLUME and BASIS-vectors are now :
 -----------------------------------------------------------------------------
  energy-cutoff  :      600.00
  volume of cell :     1271.15
      direct lattice vectors                 reciprocal lattice vectors
     3.738991444  0.000521681 -0.000582628     0.267461678 -0.078767456 -0.007147683
     1.863331474  6.327161661 -0.000652293    -0.000022021  0.158055258  0.000205374
     1.415487982 -0.069623661 53.733895754     0.000002900  0.000001065  0.018610152
  length of vectors
     3.738991526  6.595830447 53.752581395     0.278910650  0.158055392  0.018610152

VASP's OUTCAR for polymorph S11, relaxed in r2SCAN+D4
  FREE ENERGIE OF THE ION-ELECTRON SYSTEM (eV)
  ---------------------------------------------------
  free  energy   TOTEN  =      -708.33647991 eV
  energy  without entropy=     -708.06509418  energy(sigma->0) =     -708.20078704
  Edisp (eV):   -2.87588
  in kB       1.06122     1.13051     1.09363     0.05245    -0.01555    -0.02209
  external pressure =        1.10 kB  Pullay stress =        0.00 kB
 VOLUME and BASIS-vectors are now :
 -----------------------------------------------------------------------------
  energy-cutoff  :      600.00
  volume of cell :     1284.37
      direct lattice vectors                 reciprocal lattice vectors
     3.749585562 -0.000000000 -0.000000000     0.266696141 -0.078533689 -0.007148911
     1.867726105  6.342696418  0.000000000     0.000000000  0.157661653  0.000195325
     1.427923280 -0.066906035 54.004868014     0.000000000 -0.000000000  0.018516849
  length of vectors
     3.749585562  6.611973885 54.023783748     0.278110551  0.157661774  0.018516849

VASP's OUTCAR for polymorph S11, relaxed in r2SCAN+rVV10
  FREE ENERGIE OF THE ION-ELECTRON SYSTEM (eV)
  ---------------------------------------------------
  free  energy   TOTEN  =      -697.35743716 eV
  energy  without entropy=     -697.08605547  energy(sigma->0) =     -697.22174631
  in kB       0.46343     0.59702     0.54339     0.05533    -0.02727    -0.02156
  external pressure =        0.53 kB  Pullay stress =        0.00 kB
 VOLUME and BASIS-vectors are now :
 -----------------------------------------------------------------------------
  energy-cutoff  :      600.00
  volume of cell :     1284.37
      direct lattice vectors                 reciprocal lattice vectors
     3.749585097 -0.001669941  0.001193544     0.266663362 -0.078660384 -0.006976495
     1.870553245  6.341860175 -0.006470614     0.000070211  0.157661753  0.000019692
     1.410723032 -0.007373480 54.005361078    -0.000005885  0.000020629  0.018516837
  length of vectors
     3.749585659  6.611974122 54.023783827     0.278110547  0.157661770  0.018516849

VASP's OUTCAR for polymorph S10, relaxed in r2SCAN+D3(BJ)
  FREE ENERGIE OF THE ION-ELECTRON SYSTEM (eV)
  ---------------------------------------------------
  free  energy   TOTEN  =     -1067.37211441 eV
  energy  without entropy=    -1067.03122434  energy(sigma->0) =    -1067.20166938
 Edisp (eV)   -9.02616
  in kB       3.88837     0.94108    -1.34854    -0.03418    -1.12582     0.05365
  external pressure =        1.16 kB  Pullay stress =        0.00 kB
 VOLUME and BASIS-vectors are now :
 -----------------------------------------------------------------------------
  energy-cutoff  :      600.00
  volume of cell :     1878.20
      direct lattice vectors                 reciprocal lattice vectors
     3.720960826  0.000013160  0.000024895     0.268748111 -0.079365085 -0.005994625
     1.860001418  6.298321815  0.000838014    -0.000000560  0.158772657 -0.000298352
     1.832113604  0.150603514 80.142527265    -0.000000083 -0.000001636  0.012477775
  length of vectors
     3.720960826  6.567226482 80.163607691     0.280286103  0.158772938  0.012477775

VASP's OUTCAR for polymorph S10, relaxed in r2SCAN+D4
  FREE ENERGIE OF THE ION-ELECTRON SYSTEM (eV)
  ---------------------------------------------------
  free  energy   TOTEN  =     -1062.85731009 eV
  energy  without entropy=    -1062.53343973  energy(sigma->0) =    -1062.69537491
  Edisp (eV):   -4.32830
  in kB      -2.20565    -1.78624    -0.29070    -0.00539    -0.24037     0.01967
  external pressure =       -1.43 kB  Pullay stress =        0.00 kB
 VOLUME and BASIS-vectors are now :
 -----------------------------------------------------------------------------
  energy-cutoff  :      600.00
  volume of cell :     1939.29
      direct lattice vectors                 reciprocal lattice vectors
     3.786036053 -0.000095540 -0.000228039     0.264130894  0.078938781  0.006771935
    -1.892186715  6.331670895 -0.004343218     0.000004059  0.157938240  0.001215273
    -1.888119016 -0.622440720 80.899372914     0.000000745  0.000008702  0.012361120
  length of vectors
     3.786036061  6.608361805 80.923797264     0.275757718  0.157942916  0.012361123

VASP's OUTCAR for polymorph S10, relaxed in r2SCAN+rVV10
  FREE ENERGIE OF THE ION-ELECTRON SYSTEM (eV)
  ---------------------------------------------------
  free  energy   TOTEN  =     -1046.37236738 eV
  energy  without entropy=    -1046.02582878  energy(sigma->0) =    -1046.19909808
  in kB      -0.00804    -2.88189    -5.17110    -0.03094    -1.09367     0.06435
  external pressure =       -2.69 kB  Pullay stress =        0.00 kB
 VOLUME and BASIS-vectors are now :
 -----------------------------------------------------------------------------
  energy-cutoff  :      600.00
  volume of cell :     1916.28
      direct lattice vectors                 reciprocal lattice vectors
     3.741136000  0.000000000  0.000000000     0.267298489 -0.078893555 -0.005951214
     1.870063530  6.335944095  0.000000000    -0.000000000  0.157829675 -0.000275078
     1.841505618  0.140900120 80.843268152     0.000000000  0.000000000  0.012369614
  length of vectors
     3.741136000  6.606158126 80.864361750     0.278761712  0.157829915  0.012369614

VASP's OUTCAR for Y, relaxed in r2SCAN+D3(BJ)
  FREE ENERGIE OF THE ION-ELECTRON SYSTEM (eV)
  ---------------------------------------------------
  free  energy   TOTEN  =       -40.87089881 eV
  energy  without entropy=      -40.85560956  energy(sigma->0) =      -40.86325419
 Edisp (eV)   -0.31938
  in kB      -0.90840    -0.90840    -1.39979    -0.00000     0.00000     0.00000
  external pressure =       -1.07 kB  Pullay stress =        0.00 kB
 VOLUME and BASIS-vectors are now :
 -----------------------------------------------------------------------------
  energy-cutoff  :      600.00
  volume of cell :       65.76
      direct lattice vectors                 reciprocal lattice vectors
     3.665099801  0.000000000  0.000000000     0.272843866  0.157526480  0.000000000
    -1.832549900  3.174069535  0.000000000     0.000000000  0.315052959  0.000000000
     0.000000000  0.000000000  5.652421386     0.000000000  0.000000000  0.176915331
  length of vectors
     3.665099801  3.665099801  5.652421386     0.315052959  0.315052959  0.176915331

VASP's OUTCAR for Y, relaxed in r2SCAN+D4
  FREE ENERGIE OF THE ION-ELECTRON SYSTEM (eV)
  ---------------------------------------------------
  free  energy   TOTEN  =       -40.70141813 eV
  energy  without entropy=      -40.68546140  energy(sigma->0) =      -40.69343976
  Edisp (eV):   -0.14787
  in kB      -0.48737    -0.48737    -1.37283    -0.00000    -0.00000     0.00000
  external pressure =       -0.78 kB  Pullay stress =        0.00 kB
 VOLUME and BASIS-vectors are now :
 -----------------------------------------------------------------------------
  energy-cutoff  :      600.00
  volume of cell :       66.44
      direct lattice vectors                 reciprocal lattice vectors
     3.676117593  0.000000000  0.000000000     0.272026119  0.157054353 -0.000000000
    -1.838058796  3.183611223  0.000000000    -0.000000000  0.314108706  0.000000000
     0.000000000  0.000000000  5.676683953     0.000000000 -0.000000000  0.176159182
  length of vectors
     3.676117593  3.676117593  5.676683953     0.314108706  0.314108706  0.176159182

VASP's OUTCAR for Y, relaxed in r2SCAN+rVV10
  FREE ENERGIE OF THE ION-ELECTRON SYSTEM (eV)
  ---------------------------------------------------
  free  energy   TOTEN  =       -40.09067880 eV
  energy  without entropy=      -40.07493825  energy(sigma->0) =      -40.08280852
  in kB      -0.69003    -0.69003    -0.93831     0.00000    -0.00000     0.00000
  external pressure =       -0.77 kB  Pullay stress =        0.00 kB
 VOLUME and BASIS-vectors are now :
 -----------------------------------------------------------------------------
  energy-cutoff  :      600.00
  volume of cell :       66.23
      direct lattice vectors                 reciprocal lattice vectors
     3.673618559  0.000000000  0.000000000     0.272211168  0.157161191 -0.000000000
    -1.836809279  3.181446995  0.000000000    -0.000000000  0.314322383  0.000000000
     0.000000000  0.000000000  5.667066770     0.000000000 -0.000000000  0.176458129
  length of vectors
     3.673618559  3.673618559  5.667066770     0.314322383  0.314322383  0.176458129

VASP's OUTCAR for Y2Al, relaxed in r2SCAN+D3(BJ)
  FREE ENERGIE OF THE ION-ELECTRON SYSTEM (eV)
  ---------------------------------------------------
  free  energy   TOTEN  =      -195.43021463 eV
  energy  without entropy=     -195.38895461  energy(sigma->0) =     -195.40958462
 Edisp (eV)   -1.95937
  in kB       0.04542     0.50330     0.50893     0.00000     0.00000     0.00000
  external pressure =        0.35 kB  Pullay stress =        0.00 kB
 VOLUME and BASIS-vectors are now :
 -----------------------------------------------------------------------------
  energy-cutoff  :      600.00
  volume of cell :      315.23
      direct lattice vectors                 reciprocal lattice vectors
     0.000000000 -5.075075000  0.000000000     0.000000000 -0.197041423  0.000000000
    -6.575292000  0.000000000  0.000000000    -0.152084501  0.000000000  0.000000000
     0.000000000  0.000000000 -9.446581000     0.000000000  0.000000000 -0.105858405
  length of vectors
     5.075075000  6.575292000  9.446581000     0.197041423  0.152084501  0.105858405

VASP's OUTCAR for Y2Al, relaxed in r2SCAN+D4
  FREE ENERGIE OF THE ION-ELECTRON SYSTEM (eV)
  ---------------------------------------------------
  free  energy   TOTEN  =      -194.52629747 eV
  energy  without entropy=     -194.48478186  energy(sigma->0) =     -194.50553966
  Edisp (eV):   -1.04170
  in kB       0.02651     0.40625     0.35564     0.00000     0.00000     0.00000
  external pressure =        0.26 kB  Pullay stress =        0.00 kB
 VOLUME and BASIS-vectors are now :
 -----------------------------------------------------------------------------
  energy-cutoff  :      600.00
  volume of cell :      318.07
      direct lattice vectors                 reciprocal lattice vectors
     0.000000000 -5.086797000  0.000000000     0.000000000 -0.196587361  0.000000000
    -6.599117000  0.000000000  0.000000000    -0.151535425  0.000000000  0.000000000
     0.000000000  0.000000000 -9.475166000     0.000000000  0.000000000 -0.105539048
  length of vectors
     5.086797000  6.599117000  9.475166000     0.196587361  0.151535425  0.105539048

VASP's OUTCAR for Y2Al, relaxed in r2SCAN+rVV10
  FREE ENERGIE OF THE ION-ELECTRON SYSTEM (eV)
  ---------------------------------------------------
  free  energy   TOTEN  =      -191.40961398 eV
  energy  without entropy=     -191.36827018  energy(sigma->0) =     -191.38894208
  in kB       0.78625     0.08868    -0.44329    -0.00000     0.00000     0.00000
  external pressure =        0.14 kB  Pullay stress =        0.00 kB
 VOLUME and BASIS-vectors are now :
 -----------------------------------------------------------------------------
  energy-cutoff  :      600.00
  volume of cell :      318.16
      direct lattice vectors                 reciprocal lattice vectors
     0.000000000 -5.091294342  0.000000000    -0.000000000 -0.196413708 -0.000000000
    -6.589215234  0.000000000  0.000000000    -0.151763141 -0.000000000 -0.000000000
     0.000000000  0.000000000 -9.483702927    -0.000000000 -0.000000000 -0.105444045
  length of vectors
     5.091294342  6.589215234  9.483702927     0.196413708  0.151763141  0.105444045

VASP's OUTCAR for Sr, relaxed in r2SCAN+D3(BJ)
  FREE ENERGIE OF THE ION-ELECTRON SYSTEM (eV)
  ---------------------------------------------------
  free  energy   TOTEN  =       -19.90306235 eV
  energy  without entropy=      -19.89445656  energy(sigma->0) =      -19.89875946
 Edisp (eV)   -0.09181
  in kB       0.49805     0.49805     0.49805     0.00000    -0.00000     0.00000
  external pressure =        0.50 kB  Pullay stress =        0.00 kB
 VOLUME and BASIS-vectors are now :
 -----------------------------------------------------------------------------
  energy-cutoff  :      600.00
  volume of cell :       55.20
      direct lattice vectors                 reciprocal lattice vectors
     0.000000000  3.022054347  3.022054347    -0.165450367  0.165450367  0.165450367
     3.022054347 -0.000000000  3.022054347     0.165450367 -0.165450367  0.165450367
     3.022054347  3.022054347 -0.000000000     0.165450367  0.165450367 -0.165450367
  length of vectors
     4.273830244  4.273830244  4.273830244     0.286568441  0.286568441  0.286568441

VASP's OUTCAR for Sr, relaxed in r2SCAN+D4
  FREE ENERGIE OF THE ION-ELECTRON SYSTEM (eV)
  ---------------------------------------------------
  free  energy   TOTEN  =       -19.85409222 eV
  energy  without entropy=      -19.84553945  energy(sigma->0) =      -19.84981584
  Edisp (eV):   -0.04171
  in kB       0.54394     0.54394     0.54394    -0.00000    -0.00000    -0.00000
  external pressure =        0.54 kB  Pullay stress =        0.00 kB
 VOLUME and BASIS-vectors are now :
 -----------------------------------------------------------------------------
  energy-cutoff  :      600.00
  volume of cell :       55.89
      direct lattice vectors                 reciprocal lattice vectors
     0.000000000  3.034559370  3.034559370    -0.164768567  0.164768567  0.164768567
     3.034559370 -0.000000000  3.034559370     0.164768567 -0.164768567  0.164768567
     3.034559370  3.034559370 -0.000000000     0.164768567  0.164768567 -0.164768567
  length of vectors
     4.291515017  4.291515017  4.291515017     0.285387530  0.285387530  0.285387530

VASP's OUTCAR for Sr, relaxed in r2SCAN+rVV10
  FREE ENERGIE OF THE ION-ELECTRON SYSTEM (eV)
  ---------------------------------------------------
  free  energy   TOTEN  =       -19.54977054 eV
  energy  without entropy=      -19.54117905  energy(sigma->0) =      -19.54547480
  in kB       0.56676     0.56676     0.56676     0.00000    -0.00000     0.00000
  external pressure =        0.57 kB  Pullay stress =        0.00 kB
 VOLUME and BASIS-vectors are now :
 -----------------------------------------------------------------------------
  energy-cutoff  :      600.00
  volume of cell :       55.51
      direct lattice vectors                 reciprocal lattice vectors
     0.000000000  3.027680711  3.027680711    -0.165142909  0.165142909  0.165142909
     3.027680711  0.000000000  3.027680711     0.165142909 -0.165142909  0.165142909
     3.027680711  3.027680711  0.000000000     0.165142909  0.165142909 -0.165142909
  length of vectors
     4.281787125  4.281787125  4.281787125     0.286035909  0.286035909  0.286035909
